# Tests for magnetic moments: Ba5VSe4N2

The nominal charges in Ba5VSe4N2 are Ba +2, V +4, Se -2 and N -3.

Our DFT code, spin-polarised r²SCAN+U with U in eV of V 5.07, polymorph S3, seeded moments: free atoms (some lines and columns)
Crystal: 24 atoms, lattice volume = 713.799 Å³
Starting moments: Σ|m| = 2.26 μB on 4 of 24 sites
SCF iter   1: F=-110777.167817 eV  dr2=1.27e2  M=0.090 μB ∫|m|=1.007 μB
SCF iter   2: F=-110864.844545 eV  dr2=2.12e1  M=2.000 μB ∫|m|=3.433 μB
SCF iter   9: F=-110878.281761 eV  dr2=7.78e-3  M=2.000 μB ∫|m|=5.182 μB
SCF iter  17: F=-110878.293766 eV  dr2=2.26e-6  M=2.000 μB ∫|m|=5.296 μB
SCF converged after 17 iterations
Magnetization: 2.0000 μB (138.0000 up, 136.0000 down)
Absolute magnetization: 5.2959 μB (∫|ρ↑−ρ↓|, with the PAW one-centre terms)
E sigma→0 (E₀):  -110878.293766 eV

Our DFT code, spin-polarised r²SCAN+U with U in eV of V 5.07, polymorph S3, seeded moments: nominal charges (some lines and columns)
Crystal: 24 atoms, lattice volume = 713.799 Å³
Starting moments: Σ|m| = 2.16 μB on 4 of 24 sites
SCF iter   1: dr2=1.34e2  M=0.043 μB ∫|m|=1.173 μB
SCF iter   2: dr2=1.22e1  M=2.000 μB ∫|m|=2.364 μB
SCF iter  16: F=-110877.704437 eV  dr2=1.79e-2  M=2.000 μB ∫|m|=3.867 μB
SCF iter  31: F=-110877.813479 eV  dr2=5.50e-6  M=2.000 μB ∫|m|=3.997 μB
SCF converged after 31 iterations
Magnetization: 2.0000 μB (138.0000 up, 136.0000 down)
Absolute magnetization: 3.9973 μB (∫|ρ↑−ρ↓|, with the PAW one-centre terms)
E sigma→0 (E₀):  -110877.808069 eV

Our DFT code, spin-polarised r²SCAN+U with U in eV of V 5.07, polymorph S3, seeded moments: last state (some lines and columns)
Crystal: 24 atoms, lattice volume = 713.799 Å³
Starting moments: Σ|m| = 4.22 μB on 6 of 24 sites
SCF iter   1: dr2=1.16e2  M=0.040 μB ∫|m|=2.376 μB
SCF iter   2: dr2=2.06e1  M=2.000 μB ∫|m|=5.030 μB
SCF iter   9: dr2=1.52e-3  M=2.000 μB ∫|m|=5.098 μB
SCF iter  16: F=-110878.293743 eV  dr2=6.26e-6  M=2.000 μB ∫|m|=5.294 μB
SCF converged after 16 iterations
Magnetization: 2.0000 μB (138.0000 up, 136.0000 down)
Absolute magnetization: 5.2932 μB (∫|ρ↑−ρ↓|, with the PAW one-centre terms)
E sigma→0 (E₀):  -110878.293743 eV

Our DFT code, spin-polarised r²SCAN+U with U in eV of V 5.01, polymorph S4, seeded moments: free atoms (some lines and columns)
Crystal: 48 atoms, lattice volume = 1418.908 Å³
Starting moments: Σ|m| = 4.56 μB on 8 of 48 sites
SCF iter   1: F=-221545.261779 eV  dr2=2.63e2  M=0.255 μB ∫|m|=2.006 μB
SCF iter   2: F=-221684.415846 eV  dr2=8.72e1  M=0.055 μB ∫|m|=3.702 μB
SCF iter  11: F=-221756.716093 eV  dr2=1.54e-2  M=4.000 μB ∫|m|=9.684 μB
SCF iter  21: F=-221756.816175 eV  dr2=5.82e-6  M=4.000 μB ∫|m|=10.597 μB
SCF converged after 21 iterations
Magnetization: 4.0000 μB (276.0000 up, 272.0000 down)
Absolute magnetization: 10.5967 μB (∫|ρ↑−ρ↓|, with the PAW one-centre terms)
E sigma→0 (E₀):  -221756.816175 eV

Our DFT code, spin-polarised r²SCAN+U with U in eV of V 5.01, polymorph S4, seeded moments: nominal charges (some lines and columns)
Crystal: 48 atoms, lattice volume = 1418.908 Å³
Starting moments: Σ|m| = 4.36 μB on 8 of 48 sites
SCF iter   1: dr2=2.80e2  M=0.339 μB ∫|m|=2.321 μB
SCF iter   2: dr2=6.24e1  M=1.744 μB ∫|m|=4.543 μB
SCF iter  14: F=-221756.178351 eV  dr2=1.58e-1  M=4.000 μB ∫|m|=8.787 μB
SCF iter  27: F=-221756.816197 eV  dr2=4.21e-6  M=4.000 μB ∫|m|=10.611 μB
SCF converged after 27 iterations
Magnetization: 4.0000 μB (276.0000 up, 272.0000 down)
Absolute magnetization: 10.6098 μB (∫|ρ↑−ρ↓|, with the PAW one-centre terms)
E sigma→0 (E₀):  -221756.816197 eV

Our DFT code, spin-polarised r²SCAN+U with U in eV of V 5.01, polymorph S4, seeded moments: last state (some lines and columns)
Crystal: 48 atoms, lattice volume = 1418.908 Å³
Starting moments: Σ|m| = 8.4 μB on 12 of 48 sites
SCF iter   1: dr2=2.41e2  M=0.403 μB ∫|m|=4.856 μB
SCF iter   2: dr2=3.53e1  M=3.459 μB ∫|m|=9.599 μB
SCF iter  13: F=-221756.801818 eV  dr2=1.05e-2  M=4.000 μB ∫|m|=10.270 μB
SCF iter  24: F=-221756.816215 eV  dr2=1.62e-6  M=4.000 μB ∫|m|=10.607 μB
SCF converged after 24 iterations
Magnetization: 4.0000 μB (276.0000 up, 272.0000 down)
Absolute magnetization: 10.6059 μB (∫|ρ↑−ρ↓|, with the PAW one-centre terms)
E sigma→0 (E₀):  -221756.816215 eV

Our DFT code, spin-polarised r²SCAN+U with U in eV of V 4.83, polymorph S5, seeded moments: free atoms (some lines and columns)
Crystal: 48 atoms, lattice volume = 1424.373 Å³
Starting moments: Σ|m| = 4.44 μB on 8 of 48 sites
SCF iter   1: F=-221563.234497 eV  dr2=2.47e2  M=0.118 μB ∫|m|=2.000 μB
SCF iter   2: F=-221665.546026 eV  dr2=1.12e2  M=0.424 μB ∫|m|=3.417 μB
SCF iter  13: F=-221758.306066 eV  dr2=2.78e-1  M=4.000 μB ∫|m|=8.534 μB
SCF iter  24: F=-221758.529948 eV  dr2=7.61e-6  M=4.000 μB ∫|m|=8.303 μB
SCF converged after 24 iterations
Magnetization: 4.0000 μB (276.0000 up, 272.0000 down)
Absolute magnetization: 8.3050 μB (∫|ρ↑−ρ↓|, with the PAW one-centre terms)
E sigma→0 (E₀):  -221758.529948 eV

Our DFT code, spin-polarised r²SCAN+U with U in eV of V 4.83, polymorph S5, seeded moments: nominal charges (some lines and columns)
Crystal: 48 atoms, lattice volume = 1424.373 Å³
Starting moments: Σ|m| = 4.24 μB on 8 of 48 sites
SCF iter   1: dr2=2.51e2  M=-0.011 μB ∫|m|=2.340 μB
SCF iter   2: dr2=8.55e1  M=2.000 μB ∫|m|=4.234 μB
SCF iter   9: dr2=5.36e-2  M=4.000 μB ∫|m|=5.349 μB
SCF iter  16: F=-221758.529984 eV  dr2=4.60e-6  M=4.000 μB ∫|m|=8.290 μB
SCF converged after 16 iterations
Magnetization: 4.0000 μB (276.0000 up, 272.0000 down)
Absolute magnetization: 8.2923 μB (∫|ρ↑−ρ↓|, with the PAW one-centre terms)
E sigma→0 (E₀):  -221758.529984 eV

Our DFT code, spin-polarised r²SCAN+U with U in eV of V 4.83, polymorph S5, seeded moments: last state (some lines and columns)
Crystal: 48 atoms, lattice volume = 1424.373 Å³
Starting moments: Σ|m| = 6.8 μB on 12 of 48 sites
SCF iter   1: dr2=2.28e2  M=0.239 μB ∫|m|=3.884 μB
SCF iter   2: dr2=5.45e1  M=2.507 μB ∫|m|=7.055 μB
SCF iter   9: dr2=4.51e-1  M=4.000 μB ∫|m|=8.189 μB
SCF iter  16: F=-221758.529945 eV  dr2=3.19e-5  M=4.000 μB ∫|m|=8.267 μB
SCF converged after 16 iterations
Magnetization: 4.0000 μB (276.0000 up, 272.0000 down)
Absolute magnetization: 8.2691 μB (∫|ρ↑−ρ↓|, with the PAW one-centre terms)
E sigma→0 (E₀):  -221758.529945 eV

Our DFT code, spin-polarised r²SCAN+U with U in eV of V 5.04, polymorph S6, seeded moments: free atoms (some lines and columns)
Crystal: 48 atoms, lattice volume = 1437.472 Å³
Starting moments: Σ|m| = 4.52 μB on 8 of 48 sites
SCF iter   1: F=-221385.112140 eV  dr2=4.28e2  M=0.385 μB ∫|m|=2.130 μB
SCF iter   2: F=-221613.231422 eV  dr2=1.60e2  M=0.001 μB ∫|m|=3.604 μB
SCF iter  12: F=-221756.810138 eV  dr2=1.59e-2  M=4.000 μB ∫|m|=9.530 μB
SCF iter  23: F=-221756.916072 eV  dr2=1.34e-6  M=4.000 μB ∫|m|=10.343 μB
SCF converged after 23 iterations
Magnetization: 4.0000 μB (276.0000 up, 272.0000 down)
Absolute magnetization: 10.3420 μB (∫|ρ↑−ρ↓|, with the PAW one-centre terms)
E sigma→0 (E₀):  -221756.916072 eV

Our DFT code, spin-polarised r²SCAN+U with U in eV of V 5.04, polymorph S6, seeded moments: nominal charges (some lines and columns)
Crystal: 48 atoms, lattice volume = 1437.472 Å³
Starting moments: Σ|m| = 4.32 μB on 8 of 48 sites
SCF iter   1: dr2=4.57e2  M=0.453 μB ∫|m|=2.471 μB
SCF iter   2: dr2=1.10e2  M=1.318 μB ∫|m|=4.540 μB
SCF iter  15: F=-221756.542603 eV  dr2=1.92e-1  M=4.000 μB ∫|m|=9.247 μB
SCF iter  29: F=-221756.916063 eV  dr2=2.86e-6  M=4.000 μB ∫|m|=10.346 μB
SCF converged after 29 iterations
Magnetization: 4.0000 μB (276.0000 up, 272.0000 down)
Absolute magnetization: 10.3450 μB (∫|ρ↑−ρ↓|, with the PAW one-centre terms)
E sigma→0 (E₀):  -221756.916063 eV

Our DFT code, spin-polarised r²SCAN+U with U in eV of V 5.04, polymorph S6, seeded moments: last state (some lines and columns)
Crystal: 48 atoms, lattice volume = 1437.472 Å³
Starting moments: Σ|m| = 8.24 μB on 12 of 48 sites
SCF iter   1: dr2=4.03e2  M=0.383 μB ∫|m|=4.693 μB
SCF iter   2: dr2=5.79e1  M=2.825 μB ∫|m|=9.218 μB
SCF iter  10: F=-221756.619565 eV  dr2=3.81e-1  M=4.000 μB ∫|m|=10.172 μB
SCF iter  19: F=-221756.916024 eV  dr2=2.15e-5  M=4.000 μB ∫|m|=10.342 μB
SCF converged after 19 iterations
Magnetization: 4.0000 μB (276.0000 up, 272.0000 down)
Absolute magnetization: 10.3414 μB (∫|ρ↑−ρ↓|, with the PAW one-centre terms)
E sigma→0 (E₀):  -221756.916024 eV

Our DFT code, spin-polarised r²SCAN+U with U in eV of V 4.92, polymorph S7, seeded moments: free atoms (some lines and columns)
Crystal: 48 atoms, lattice volume = 1424.063 Å³
Starting moments: Σ|m| = 4.26 μB on 6 of 48 sites
SCF iter   1: F=-221537.743740 eV  dr2=2.72e2  M=0.183 μB ∫|m|=2.054 μB
SCF iter   2: F=-221672.341216 eV  dr2=1.01e2  M=0.160 μB ∫|m|=3.733 μB
SCF iter  12: F=-221757.187412 eV  dr2=9.18e-3  M=4.000 μB ∫|m|=8.838 μB
SCF iter  22: F=-221757.211901 eV  dr2=5.66e-6  M=4.000 μB ∫|m|=9.035 μB
SCF converged after 22 iterations
Magnetization: 4.0000 μB (276.0000 up, 272.0000 down)
Absolute magnetization: 9.0364 μB (∫|ρ↑−ρ↓|, with the PAW one-centre terms)
E sigma→0 (E₀):  -221757.211901 eV

Our DFT code, spin-polarised r²SCAN+U with U in eV of V 4.92, polymorph S7, seeded moments: nominal charges (some lines and columns)
Crystal: 48 atoms, lattice volume = 1424.063 Å³
Starting moments: Σ|m| = 4.06 μB on 6 of 48 sites
SCF iter   1: dr2=2.87e2  M=0.245 μB ∫|m|=2.338 μB
SCF iter   2: dr2=8.05e1  M=1.610 μB ∫|m|=4.533 μB
SCF iter  17: F=-221756.612728 eV  dr2=1.11e-2  M=4.000 μB ∫|m|=8.682 μB
SCF iter  33: F=-221757.212023 eV  dr2=7.13e-6  M=4.000 μB ∫|m|=9.052 μB
SCF converged after 33 iterations
Magnetization: 4.0000 μB (276.0000 up, 272.0000 down)
Absolute magnetization: 9.0541 μB (∫|ρ↑−ρ↓|, with the PAW one-centre terms)
E sigma→0 (E₀):  -221757.212023 eV

Our DFT code, spin-polarised r²SCAN+U with U in eV of V 4.92, polymorph S7, seeded moments: last state (some lines and columns)
Crystal: 48 atoms, lattice volume = 1424.063 Å³
Starting moments: Σ|m| = 7.29 μB on 12 of 48 sites
SCF iter   1: dr2=2.50e2  M=0.118 μB ∫|m|=4.203 μB
SCF iter   2: dr2=5.53e1  M=2.600 μB ∫|m|=8.110 μB
SCF iter  10: F=-221756.962029 eV  dr2=3.55e-1  M=4.000 μB ∫|m|=8.880 μB
SCF iter  18: F=-221757.212020 eV  dr2=1.90e-5  M=4.000 μB ∫|m|=9.035 μB
SCF converged after 18 iterations
Magnetization: 4.0000 μB (276.0000 up, 272.0000 down)
Absolute magnetization: 9.0365 μB (∫|ρ↑−ρ↓|, with the PAW one-centre terms)
E sigma→0 (E₀):  -221757.212020 eV

Our DFT code, spin-polarised r²SCAN+U with U in eV of V 4.9, polymorph S8, seeded moments: free atoms (some lines and columns)
Crystal: 48 atoms, lattice volume = 1433.083 Å³
Starting moments: Σ|m| = 4.48 μB on 8 of 48 sites
SCF iter   1: F=-221556.384520 eV  dr2=2.55e2  M=0.088 μB ∫|m|=1.996 μB
SCF iter   2: F=-221666.247828 eV  dr2=1.10e2  M=0.146 μB ∫|m|=3.409 μB
SCF iter  15: F=-221758.157531 eV  dr2=5.61e-3  M=4.000 μB ∫|m|=9.113 μB
SCF iter  29: F=-221758.214022 eV  dr2=5.39e-6  M=4.000 μB ∫|m|=8.846 μB
SCF converged after 29 iterations
Magnetization: 4.0000 μB (276.0000 up, 272.0000 down)
Absolute magnetization: 8.8469 μB (∫|ρ↑−ρ↓|, with the PAW one-centre terms)
E sigma→0 (E₀):  -221758.214022 eV

Our DFT code, spin-polarised r²SCAN+U with U in eV of V 4.9, polymorph S8, seeded moments: nominal charges (some lines and columns)
Crystal: 48 atoms, lattice volume = 1433.083 Å³
Starting moments: Σ|m| = 4.28 μB on 8 of 48 sites
SCF iter   1: dr2=2.69e2  M=0.089 μB ∫|m|=2.266 μB
SCF iter   2: dr2=7.08e1  M=1.932 μB ∫|m|=4.270 μB
SCF iter  39: F=-221757.409665 eV  dr2=5.37e-2  M=3.993 μB ∫|m|=8.566 μB
SCF iter  77: F=-221757.671725 eV  dr2=2.19e-6  M=4.000 μB ∫|m|=8.168 μB
SCF converged after 77 iterations
Magnetization: 4.0000 μB (276.0000 up, 272.0000 down)
Absolute magnetization: 8.1686 μB (∫|ρ↑−ρ↓|, with the PAW one-centre terms)
E sigma→0 (E₀):  -221757.671724 eV

Our DFT code, spin-polarised r²SCAN+U with U in eV of V 4.9, polymorph S8, seeded moments: last state (some lines and columns)
Crystal: 48 atoms, lattice volume = 1433.083 Å³
Starting moments: Σ|m| = 7.13 μB on 12 of 48 sites
SCF iter   1: dr2=2.36e2  M=0.173 μB ∫|m|=4.032 μB
SCF iter   2: dr2=5.46e1  M=2.493 μB ∫|m|=7.466 μB
SCF iter  10: F=-221758.197080 eV  dr2=1.78e-2  M=4.000 μB ∫|m|=8.523 μB
SCF iter  18: F=-221758.214021 eV  dr2=7.00e-6  M=4.000 μB ∫|m|=8.796 μB
SCF converged after 18 iterations
Magnetization: 4.0000 μB (276.0000 up, 272.0000 down)
Absolute magnetization: 8.7969 μB (∫|ρ↑−ρ↓|, with the PAW one-centre terms)
E sigma→0 (E₀):  -221758.214021 eV

Our DFT code, spin-polarised r²SCAN+U with U in eV of V 5.02, polymorph S9, seeded moments: free atoms (some lines and columns)
Crystal: 48 atoms, lattice volume = 1424.384 Å³
Starting moments: Σ|m| = 4.56 μB on 8 of 48 sites
SCF iter   1: F=-221542.922654 eV  dr2=2.65e2  M=0.284 μB ∫|m|=2.023 μB
SCF iter   2: F=-221682.093379 eV  dr2=8.98e1  M=0.016 μB ∫|m|=3.709 μB
SCF iter  11: F=-221756.606041 eV  dr2=1.53e-2  M=4.000 μB ∫|m|=9.699 μB
SCF iter  21: F=-221756.707771 eV  dr2=5.28e-6  M=4.000 μB ∫|m|=10.625 μB
SCF converged after 21 iterations
Magnetization: 4.0000 μB (276.0000 up, 272.0000 down)
Absolute magnetization: 10.6244 μB (∫|ρ↑−ρ↓|, with the PAW one-centre terms)
E sigma→0 (E₀):  -221756.707771 eV

Our DFT code, spin-polarised r²SCAN+U with U in eV of V 5.02, polymorph S9, seeded moments: nominal charges (some lines and columns)
Crystal: 48 atoms, lattice volume = 1424.384 Å³
Starting moments: Σ|m| = 4.36 μB on 8 of 48 sites
SCF iter   1: dr2=2.83e2  M=0.318 μB ∫|m|=2.318 μB
SCF iter   2: dr2=7.40e1  M=1.194 μB ∫|m|=4.580 μB
SCF iter  14: F=-221756.061006 eV  dr2=1.57e-1  M=4.000 μB ∫|m|=8.783 μB
SCF iter  26: F=-221756.707732 eV  dr2=1.39e-5  M=4.000 μB ∫|m|=10.639 μB
SCF converged after 26 iterations
Magnetization: 4.0000 μB (276.0000 up, 272.0000 down)
Absolute magnetization: 10.6377 μB (∫|ρ↑−ρ↓|, with the PAW one-centre terms)
E sigma→0 (E₀):  -221756.707732 eV

Our DFT code, spin-polarised r²SCAN+U with U in eV of V 5.02, polymorph S9, seeded moments: last state (some lines and columns)
Crystal: 48 atoms, lattice volume = 1424.384 Å³
Starting moments: Σ|m| = 8.36 μB on 12 of 48 sites
SCF iter   1: dr2=2.42e2  M=0.247 μB ∫|m|=4.758 μB
SCF iter   2: dr2=4.48e1  M=3.013 μB ∫|m|=9.579 μB
SCF iter  11: F=-221756.687989 eV  dr2=2.22e-2  M=4.000 μB ∫|m|=10.270 μB
SCF iter  20: F=-221756.707799 eV  dr2=1.86e-6  M=4.000 μB ∫|m|=10.633 μB
SCF converged after 20 iterations
Magnetization: 4.0000 μB (276.0000 up, 272.0000 down)
Absolute magnetization: 10.6323 μB (∫|ρ↑−ρ↓|, with the PAW one-centre terms)
E sigma→0 (E₀):  -221756.707799 eV
